# Powder patterns and thermal motion: Fe5Pd4O2F14, polymorph S8

DFT here is VASP in r²SCAN+rVV10.

The nominal charges in Fe5Pd4O2F14 are Fe +2, Pd +2, O -2 and F -1.

Conventional cell of polymorph S8 at 300 K, from DFT's static cell and the learned potential's expansion by zero-point and thermal motion together
| Space group | a (Å) | b | c | α (°) | β | γ |
| --- | --- | --- | --- | --- | --- | --- |
| P1 | 5.374 | 5.456 | 27.746 | 85.4 | 88.3 | 61.7 |

Its highest X-ray peaks from 2θ = 3.1° to 70°, simulated for a wavelength of 1.5406 Å and lines 0.12° wide, each given by the reflection that adds the most at its top
| h k l | d (Å) | 2θ (°) | Peak's height (highest = 100) |
| --- | --- | --- | --- |
| 0 0 2 | 13.827 | 6.39 | 100 |
| 0 0 4 | 6.913 | 12.79 | 33 |
| 0 0 6 | 4.609 | 19.24 | 20 |
| 1 0 4 | 3.887 | 22.86 | 9 |
| 0 0 8 | 3.457 | 25.75 | 18 |
| 0 2 4 | 2.317 | 38.83 | 8 |

Mean square displacements in S8 at 300 K, in the learned potential (Å²)
| O | F | Fe | Pd |
| --- | --- | --- | --- |
| 0.0089 | 0.0165 | 0.0072 | 0.0073 |

Limits and warnings
Texture, absorption, anomalous scattering and diffuse scattering are left out.
The peaks' angles have no error bar, since the learned potential's relaxed structure is too far from DFT's for their lines to be compared.
The neutron pattern is the nuclei's alone, with no magnetic lines.
For these phonons DFT's structure of S8 was relaxed afresh in the learned potential, which changed it by 1.5% in volume and up to 0.91 Å in an atom's place. Only the thermal motion and expansion come from the result, which can differ from the search's structure too.
For Fe in S8 41% of the rms force isn't harmonic at 600 K, so that element's motion is rough from there.
No separate long-range electric term is added to the phonons, so the splitting of longitudinal from transverse optical modes is missing at Γ and rough near it.
Fluorescence from Fe would raise the background at this wavelength (copper Kα₁).


Relaxed in the learned potential, S8 has the same structure as S7, with no atom over 0.01 Å from its counterpart. So the thermal
  motion and expansion here are that one structure's, and can't tell those polymorphs apart.